# Inelastic neutron scattering: Np4P3Cl7, polymorph S21

The nominal charges in Np4P3Cl7 are Np +4, P -3 and Cl -1.

Inelastic neutron scattering of polymorph S21: peaks of a powder's coherent one-phonon spectrum at 20 K, from PET-OMat's phonons, averaged over Q from 2 to 10 1/Å
A peak is a bin, 0.72 meV wide, that stands over three combined standard errors above the dip between it and any higher one. The search starts after the first bin that lies wholly above 0.1 THz, and at most the ten highest are listed. The spectrum is highest at 1.1 meV, with S = 0.7525 ±0.0478, but that bin doesn't pass this test, so the table omits it.
| Energy (meV) | THz | S (fm² per meV and atom) | Standard error of S over ten batches of directions |
| --- | --- | --- | --- |
| 5.4 | 1.30 | 0.3400 | ±0.0065 |
| 6.8 | 1.64 | 0.4096 | ±0.0044 |
| 8.9 | 2.16 | 0.5966 | ±0.0046 |
| 14.7 | 3.54 | 0.1174 | ±0.0057 |
| 16.1 | 3.89 | 0.1634 | ±0.0045 |
| 19.7 | 4.75 | 0.4290 | ±0.0042 |
| 21.1 | 5.10 | 0.3425 | ±0.0046 |
| 22.5 | 5.45 | 0.3124 | ±0.0035 |
| 24.0 | 5.79 | 0.2641 | ±0.0052 |
| 29.0 | 7.00 | 0.2237 | ±0.0017 |

Limits and warnings
The bars cover the sampling alone. Incoherent scattering, absorption, scattering by several phonons and the modes' widths are left out, as is which Q and E an instrument can reach.
For these phonons DFT's structure of S21 was relaxed afresh in PET-OMat, which changed it by 14.7% in volume and up to 1.14 Å in an atom's place. The phonons are those of the result, which can differ from the search's structure too.
With the force constants interpolated between the supercell's own wave vectors, S21 has imaginary modes down to 0.17i THz, which are left out of any sum that meets them. At q = (0, 1/2, 0) in the conventional cell's reciprocal axes, interpolation gives 0.17i THz, and a supercell that holds that wave vector gives 0.06i THz. That is too slight to show an instability.
For Cl in S21 40% of the rms force isn't harmonic at 600 K, so that element's motion is rough from there.
No separate long-range electric term is added to the phonons, so the splitting of longitudinal from transverse optical modes is missing at Γ and rough near it.
The potential has no spins, and magnetic scattering is left out.

Potential
The potential here is PET-OMat (pet-omat-s v1.0.0), an open one that learned PBE and covers these elements. It has no spin–orbit coupling, and no bar covers that. Np is given a mass of 237.05, and the heat and damage of radioactive decay are left out.

Wall time and hardware
The phonons, the pair distributions and the neutron spectra together, in PET-OMat, for S21 (42 atoms in the cell): 126 s on 60 CPU cores, of which the potential used 32.
